# Searches of neighbouring compositions: Ca5Mg4H14S2

DFT here is VASP in r²SCAN+rVV10. “The potential” is a learned interatomic potential.

Ca3Mg2H8S, as DFT relaxed it:
Cm; a 10.588, b 7.609, c 9.178, α 90.0, β 106.3, γ 90.0
Ca 4b 0.243 0.254 0.502
Ca 2a 0.060 0.500 0.732
Ca 2a 0.417 0.500 0.256
Ca 2a 0.947 0.500 0.299
Ca 2a 0.538 0.500 0.699
Mg 4b 0.145 0.718 0.133
Mg 4b 0.846 0.784 0.876
H 4b 0.263 0.343 0.024
H 4b 0.181 0.224 0.728
H 2a 0.372 0.500 0.490
H 4b 0.805 0.719 0.287
H 4b 0.929 0.252 0.713
H 2a 0.194 0.500 0.256
H 4b 0.053 0.754 0.287
H 2a 0.876 0.500 0.519
H 2a 0.290 0.500 0.755
H 2a 0.114 0.500 0.511
H 2a 0.614 0.500 0.487
S 2a 0.955 0.500 0.989
S 2a 0.546 0.500 0.009
Ca has 7 to 10 H/S at 2.21–2.96 Å; Mg has 6 H/S at 1.87–2.68 Å.

The relaxation of Ca3Mg2H8S on the coarser k-mesh, printed by the script:
step   energy/eV  volume/Å³  force/(eV/Å)  pressure/GPa  cycles
   1  -177.23765    355.051        0.0757         0.049      10
   2   -177.2171    347.996        0.0718         1.059       9
   3  -177.24535    354.852        0.0223        -0.111      13

VASP's OSZICAR for Ca3Mg2H8S, on the final 4×4×3 k-mesh:
       N       E                     dE             d eps       ncg     rms          rms(c)
DAV:   1    -0.177307028216E+03   -0.17731E+03   -0.35208E+00  4096   0.835E+00    0.216E+00
DAV:   2    -0.177299318952E+03    0.77093E-02   -0.43432E-01  4656   0.364E+00    0.146E+00
DAV:   3    -0.177279049078E+03    0.20270E-01   -0.29338E-02  4952   0.937E-01    0.137E+00
DAV:   4    -0.177271694376E+03    0.73547E-02   -0.13629E-02  4864   0.492E-01    0.469E-01
DAV:   5    -0.177270038590E+03    0.16558E-02   -0.63124E-03  4776   0.370E-01    0.185E-01
DAV:   6    -0.177270381865E+03   -0.34327E-03   -0.36734E-03  4552   0.224E-01    0.103E-01
DAV:   7    -0.177270314044E+03    0.67820E-04   -0.15498E-04  4032   0.534E-02    0.685E-02
DAV:   8    -0.177270273161E+03    0.40883E-04   -0.73671E-05  4296   0.434E-02    0.252E-02
DAV:   9    -0.177270267600E+03    0.55611E-05   -0.30419E-05  3216   0.202E-02
   1 F= -.17727027E+03 E0= -.17727027E+03  d E =-.193408E-36

Ca2Mg2H6S, as DFT relaxed it:
C2/m; a 12.576, b 3.771, c 12.276, α 90.0, β 103.9, γ 90.0
Ca 4i 0.882 0.500 0.386
Ca 4i 0.885 0.500 0.060
Mg 4i 0.894 0.000 0.846
Mg 4i 0.607 0.500 0.402
H 2a 0.000 0.000 0.000
H 2c 0.000 0.000 0.500
H 4i 0.924 0.500 0.580
H 4i 0.584 0.000 0.118
H 4i 0.695 0.500 0.551
H 4i 0.800 0.000 0.950
H 4i 0.803 0.000 0.702
S 4i 0.568 0.500 0.768
Ca has 7 H/S at 2.29–2.85 Å; Mg has 6 H/S at 1.86–2.64 Å.

The relaxation of Ca2Mg2H6S on the coarser k-mesh, printed by the script:
step   energy/eV  volume/Å³  force/(eV/Å)  pressure/GPa  cycles
   1   -136.2967    282.089        0.0482         0.124      10
   2  -136.28114    287.759        0.0425        -0.711      14
   3  -136.29962    282.605        0.0098        -0.098      10

VASP's OSZICAR for Ca2Mg2H6S, on the final 7×4×2 k-mesh:
       N       E                     dE             d eps       ncg     rms          rms(c)
DAV:   1    -0.136509745613E+03   -0.13651E+03   -0.42350E+00  6008   0.122E+01    0.383E+00
DAV:   2    -0.136377683004E+03    0.13206E+00   -0.43056E-01  6520   0.440E+00    0.127E+00
DAV:   3    -0.136330668025E+03    0.47015E-01   -0.13238E-01  6008   0.162E+00    0.120E+00
DAV:   4    -0.136330761314E+03   -0.93289E-04   -0.20387E-02  6312   0.854E-01    0.431E-01
DAV:   5    -0.136327917475E+03    0.28438E-02   -0.11713E-02  6272   0.562E-01    0.257E-01
DAV:   6    -0.136327773820E+03    0.14365E-03   -0.25049E-03  6160   0.264E-01    0.924E-02
DAV:   7    -0.136327837124E+03   -0.63304E-04   -0.70490E-04  5312   0.876E-02    0.763E-02
DAV:   8    -0.136327814546E+03    0.22578E-04   -0.62092E-05  5520   0.395E-02    0.470E-02
DAV:   9    -0.136327784091E+03    0.30455E-04   -0.10976E-04  6584   0.642E-02    0.423E-02
DAV:  10    -0.136327785148E+03   -0.10567E-05   -0.12542E-05  4296   0.189E-02
   1 F= -.13632779E+03 E0= -.13632779E+03  d E =-.243953E-25

Ca5Mg3H12S2, as DFT relaxed it:
P1; a 6.047, b 7.072, c 7.380, α 74.9, β 90.0, γ 70.6
Ca 0.434 0.469 0.882
Ca 0.072 0.950 0.506
Ca 0.956 0.495 0.619
Ca 0.069 0.962 0.014
Ca 0.958 0.495 0.132
Mg 0.643 0.876 0.780
Mg 0.459 0.431 0.391
Mg 0.631 0.881 0.279
H 0.684 0.581 0.354
H 0.288 0.594 0.129
H 0.030 0.717 0.817
H 0.323 0.899 0.773
H 0.162 0.297 0.921
H 0.717 0.833 0.542
H 0.726 0.580 0.854
H 0.291 0.590 0.572
H 0.984 0.739 0.315
H 0.304 0.954 0.261
H 0.193 0.310 0.423
H 0.718 0.836 0.039
S 0.737 0.199 0.694
S 0.730 0.205 0.203
Ca has 5 to 7 H/S at 2.15–2.85 Å; Mg has 5 or 6 H/S at 1.87–2.61 Å.

The relaxation of Ca5Mg3H12S2 on the coarser k-mesh, printed by the script:
step   energy/eV  volume/Å³  force/(eV/Å)  pressure/GPa  cycles
   1  -145.10969    285.828        0.0373         0.055      10
   2   -145.0894    280.148        0.0469         1.091      10
   3  -145.11224    286.158        0.0066         -0.09      13

VASP's OSZICAR for Ca5Mg3H12S2, on the final 4×4×4 k-mesh:
       N       E                     dE             d eps       ncg     rms          rms(c)
DAV:   1    -0.145266902238E+03   -0.14527E+03   -0.42614E+00  7440   0.121E+01    0.349E+00
DAV:   2    -0.145160180871E+03    0.10672E+00   -0.34011E-01  8160   0.421E+00    0.131E+00
DAV:   3    -0.145120534352E+03    0.39647E-01   -0.11057E-01  7720   0.151E+00    0.138E+00
DAV:   4    -0.145121247727E+03   -0.71337E-03   -0.15662E-02  8016   0.721E-01    0.441E-01
DAV:   5    -0.145118830657E+03    0.24171E-02   -0.11728E-02  7984   0.567E-01    0.274E-01
DAV:   6    -0.145118785143E+03    0.45514E-04   -0.22260E-03  7936   0.268E-01    0.115E-01
DAV:   7    -0.145118840319E+03   -0.55177E-04   -0.42485E-04  6984   0.763E-02    0.708E-02
DAV:   8    -0.145118799649E+03    0.40670E-04   -0.63596E-05  6768   0.405E-02    0.312E-02
DAV:   9    -0.145118785129E+03    0.14520E-04   -0.83786E-05  7672   0.455E-02    0.265E-02
DAV:  10    -0.145118785529E+03   -0.39997E-06   -0.44621E-06  3960   0.141E-02
   1 F= -.14511879E+03 E0= -.14511879E+03  d E =-.101925E-28

Ca5Mg5H16S2, as DFT relaxed it:
P1; a 5.222, b 5.223, c 12.869, α 89.6, β 89.6, γ 88.0
Ca 0.242 0.200 0.972
Ca 0.506 0.949 0.556
Ca 0.007 0.965 0.355
Ca 0.493 0.451 0.359
Ca 0.991 0.464 0.556
Mg 0.742 0.699 0.950
Mg 0.509 0.958 0.187
Mg 0.991 0.949 0.763
Mg 0.498 0.457 0.762
Mg 0.000 0.467 0.187
H 0.451 0.020 0.331
H 0.975 0.932 0.618
H 0.519 0.479 0.617
H 0.062 0.410 0.331
H 0.721 0.679 0.234
H 0.797 0.170 0.207
H 0.251 0.708 0.463
H 0.750 0.709 0.453
H 0.750 0.209 0.464
H 0.248 0.206 0.475
H 0.978 0.936 0.913
H 0.535 0.905 0.038
H 0.298 0.255 0.143
H 0.507 0.466 0.912
H 0.948 0.492 0.038
H 0.212 0.755 0.207
S 0.489 0.959 0.783
S 0.000 0.447 0.783
Ca has 5 to 9 H/S at 2.13–3.01 Å; Mg has 6 H/S at 1.83–2.85 Å.

The relaxation of Ca5Mg5H16S2 on the coarser k-mesh, printed by the script:
step   energy/eV  volume/Å³  force/(eV/Å)  pressure/GPa  cycles
   1  -167.87688    351.253        0.0569         0.019      14
   2  -167.85956    344.274        0.0566         0.948       9
   3  -167.88507    350.799        0.0206        -0.111      13

VASP's OSZICAR for Ca5Mg5H16S2, on the final 5×5×2 k-mesh:
       N       E                     dE             d eps       ncg     rms          rms(c)
DAV:   1    -0.167980030773E+03   -0.16798E+03   -0.27810E+00  6624   0.984E+00    0.184E+00
DAV:   2    -0.167964386266E+03    0.15645E-01   -0.10333E+00  6328   0.418E+00    0.128E+00
DAV:   3    -0.167890500860E+03    0.73885E-01   -0.65842E-02  6952   0.174E+00    0.733E-01
DAV:   4    -0.167882786258E+03    0.77146E-02   -0.60638E-02  6760   0.914E-01    0.686E-01
DAV:   5    -0.167881068832E+03    0.17174E-02   -0.16823E-02  6840   0.511E-01    0.147E-01
DAV:   6    -0.167879251786E+03    0.18170E-02   -0.29521E-03  7144   0.379E-01    0.112E-01
DAV:   7    -0.167879675055E+03   -0.42327E-03   -0.40174E-03  6336   0.189E-01    0.778E-02
DAV:   8    -0.167879649605E+03    0.25450E-04   -0.18547E-04  6248   0.558E-02    0.641E-02
DAV:   9    -0.167879633955E+03    0.15651E-04   -0.67097E-05  5616   0.367E-02    0.177E-02
DAV:  10    -0.167879637571E+03   -0.36162E-05   -0.30190E-05  5432   0.264E-02
   1 F= -.16787964E+03 E0= -.16787964E+03  d E =-.498827E-37

The lowest states of the two searches for Ca3Mg2H8S, in the potential:
group  atoms  Å³/atom  meV/atom
Cm        28    12.68       0.0
P1        28    12.66       0.4
P1        28    12.58       7.2
P1        28    12.58       7.2
P1        42    12.57       8.3
P-1       28    12.70       8.9
P1        42    12.61       9.2
P1        42    12.57      10.6
P1        42    12.59      11.0
Cm        28    12.88      12.4
P1        42    12.63      12.9
P1        42    12.63      12.9

The lowest of them:
Cm; a 10.588, b 7.597, c 9.195, α 90.0, β 106.2, γ 90.0
Ca 4b 0.242 0.253 0.502
Ca 2a 0.058 0.500 0.729
Ca 2a 0.417 0.500 0.256
Ca 2a 0.946 0.500 0.296
Ca 2a 0.539 0.500 0.700
Mg 4b 0.146 0.718 0.133
Mg 4b 0.846 0.785 0.876
H 4b 0.268 0.339 0.028
H 4b 0.180 0.223 0.728
H 2a 0.371 0.500 0.490
H 4b 0.804 0.717 0.288
H 4b 0.927 0.250 0.713
H 2a 0.195 0.500 0.253
H 4b 0.053 0.754 0.286
H 2a 0.876 0.500 0.518
H 2a 0.287 0.500 0.763
H 2a 0.115 0.500 0.509
H 2a 0.614 0.500 0.488
S 2a 0.958 0.500 0.988
S 2a 0.547 0.500 0.009
Ca has 7 to 10 H/S at 2.22–2.96 Å; Mg has 6 H/S at 1.86–2.69 Å.

The lowest states of the two searches for Ca2Mg2H6S, in the potential:
group  atoms  Å³/atom  meV/atom
C2/m      22    12.82       0.0
Cm        22    12.60       5.9
P1        44    12.48       8.0
C2/m      22    12.47       8.8
Cm        22    12.56       9.2
P1        22    12.78       9.7
P1        33    12.71       9.9
P1        33    12.72      10.6
Pm        22    12.59      11.6
P1        22    12.75      11.8
P-1       22    12.48      12.1
P2/m      11    12.56      15.7

The lowest of them:
C2/m; a 12.601, b 3.768, c 12.237, α 90.0, β 103.9, γ 90.0
Ca 4i 0.881 0.500 0.386
Ca 4i 0.884 0.500 0.060
Mg 4i 0.894 0.000 0.845
Mg 4i 0.605 0.500 0.402
H 2a 0.000 0.000 0.000
H 2c 0.000 0.000 0.500
H 4i 0.924 0.500 0.580
H 4i 0.584 0.000 0.118
H 4i 0.695 0.500 0.550
H 4i 0.800 0.000 0.950
H 4i 0.804 0.000 0.701
S 4i 0.568 0.500 0.768
Ca has 7 H/S at 2.29–2.85 Å; Mg has 6 H/S at 1.85–2.63 Å.

The lowest states of the two searches for Ca6Mg5H18S2, in the potential:
group  atoms  Å³/atom  meV/atom
P1        62    12.30       0.0
P1        62    12.22       0.4
P1        62    12.35       0.5
P1        62    12.31       0.6
P1        62    12.37       1.7
P1        62    12.26       2.3
P1        62    12.34       2.5
P1        62    12.38       2.5
P1        62    12.38       2.8
P1        31    12.49       3.0
P1        62    12.23       3.5
P1        31    12.46       4.9

The lowest of them:
P1; a 6.420, b 9.006, c 13.968, α 97.0, β 90.7, γ 107.7
Ca 0.553 0.409 0.937
Ca 0.150 0.633 0.956
Ca 0.784 0.180 0.209
Ca 0.966 0.205 0.934
Ca 0.630 0.471 0.612
Ca 0.825 0.544 0.164
Ca 0.402 0.351 0.319
Ca 0.529 0.087 0.466
Ca 0.246 0.715 0.674
Ca 0.241 0.913 0.227
Ca 0.243 0.098 0.712
Ca 0.101 0.306 0.520
Mg 0.123 0.392 0.760
Mg 0.870 0.809 0.838
Mg 0.908 0.549 0.399
Mg 0.312 0.497 0.129
Mg 0.709 0.844 0.058
Mg 0.713 0.823 0.290
Mg 0.453 0.975 0.890
Mg 0.971 0.909 0.496
Mg 0.702 0.031 0.666
Mg 0.418 0.693 0.457
H 0.526 0.600 0.246
H 0.187 0.672 0.127
H 0.951 0.709 0.304
H 0.276 0.320 0.657
H 0.761 0.407 0.293
H 0.569 0.616 0.064
H 0.873 0.455 0.017
H 0.993 0.470 0.660
H 0.100 0.720 0.820
H 0.064 0.399 0.193
H 0.946 0.420 0.858
H 0.192 0.496 0.394
H 0.888 0.763 0.968
H 0.232 0.428 0.996
H 0.617 0.558 0.435
H 0.431 0.861 0.995
H 0.258 0.276 0.838
H 0.856 0.065 0.065
H 0.935 0.167 0.746
H 0.574 0.194 0.642
H 0.612 0.184 0.892
H 0.887 0.810 0.164
H 0.164 0.007 0.868
H 0.837 0.086 0.547
H 0.218 0.065 0.545
H 0.583 0.911 0.189
H 0.509 0.128 0.312
H 0.453 0.952 0.747
H 0.402 0.842 0.357
H 0.746 0.963 0.881
H 0.426 0.306 0.477
H 0.463 0.880 0.566
H 0.092 0.726 0.483
H 0.818 0.380 0.485
H 0.711 0.824 0.428
H 0.358 0.568 0.564
S 0.449 0.260 0.119
S 0.485 0.606 0.806
S 0.879 0.817 0.658
S 0.016 0.085 0.344
Ca has 6 to 9 H/S at 2.17–3.59 Å; Mg has 5 to 7 H/S at 1.81–2.77 Å.

The lowest states of the two searches for Ca4Mg3H10S2, in the potential:
group  atoms  Å³/atom  meV/atom
P1        38    12.89       0.0
P1        19    12.97       1.8
P1        19    12.97       1.8
P1        38    13.16       5.4
P1        19    13.29       7.1
P1        38    13.04       7.1
P1        38    13.04       7.1
P-1       38    13.06       7.5
P1        19    12.93       8.4
P1        38    13.18       8.8
P1        19    13.17      14.5
P1        19    13.22      15.2

The lowest of them:
P1; a 7.237, b 8.425, c 8.865, α 88.0, β 68.6, γ 77.0
Ca 0.018 0.757 0.648
Ca 0.711 0.923 0.366
Ca 0.304 0.888 0.255
Ca 0.913 0.304 0.274
Ca 0.521 0.276 0.150
Ca 0.212 0.415 0.859
Ca 0.819 0.385 0.743
Ca 0.425 0.802 0.759
Mg 0.462 0.546 0.467
Mg 0.278 0.194 0.530
Mg 0.618 0.095 0.755
Mg 0.987 0.091 0.941
Mg 0.748 0.601 0.070
Mg 0.115 0.592 0.255
H 0.525 0.301 0.427
H 0.241 0.651 0.393
H 0.084 0.885 0.839
H 0.648 0.806 0.170
H 0.038 0.813 0.229
H 0.807 0.106 0.169
H 0.386 0.820 0.494
H 0.484 0.038 0.614
H 0.431 0.079 0.327
H 0.150 0.422 0.606
H 0.997 0.521 0.117
H 0.739 0.163 0.896
H 0.636 0.487 0.250
H 0.108 0.205 0.758
H 0.541 0.315 0.723
H 0.303 0.609 0.687
H 0.866 0.345 0.006
H 0.193 0.370 0.297
H 0.922 0.590 0.851
H 0.693 0.875 0.781
S 0.779 0.605 0.506
S 0.959 0.081 0.507
S 0.287 0.112 0.015
S 0.445 0.578 0.999
Ca has 7 to 9 H/S at 2.22–3.25 Å; Mg has 5 or 6 H/S at 1.84–2.76 Å.

The lowest states of the two searches for Ca5Mg5H16S2, in the potential:
group  atoms  Å³/atom  meV/atom
Cm        28    12.54       0.0
P1        28    12.38       0.2
P1        28    11.99       2.4
P-1       56    12.21       3.3
P1        28    12.20       3.7
P1        56    12.39       4.2
P1        56    12.19       4.3
P1        56    12.29       6.8
P1        56    12.27       7.5
P1        56    12.36       7.7
P1        56    12.31       8.3
P1        56    12.29       8.8

The lowest of them:
P1; a 5.231, b 5.234, c 12.839, α 89.6, β 89.7, γ 88.0
Ca 0.800 0.756 0.029
Ca 0.052 0.491 0.444
Ca 0.032 0.990 0.644
Ca 0.550 0.509 0.640
Ca 0.532 0.012 0.444
Mg 0.301 0.257 0.048
Mg 0.043 0.493 0.813
Mg 0.051 0.011 0.237
Mg 0.540 0.499 0.238
Mg 0.535 0.001 0.813
H 0.976 0.553 0.670
H 0.074 0.033 0.382
H 0.514 0.471 0.383
H 0.595 0.934 0.670
H 0.325 0.282 0.767
H 0.832 0.204 0.793
H 0.291 0.749 0.536
H 0.290 0.249 0.549
H 0.791 0.249 0.536
H 0.793 0.752 0.521
H 0.064 0.024 0.087
H 0.096 0.465 0.962
H 0.748 0.706 0.857
H 0.532 0.490 0.088
H 0.509 0.052 0.962
H 0.246 0.790 0.794
S 0.038 0.513 0.218
S 0.554 0.996 0.218
Ca has 7 or 9 H/S at 2.14–3.01 Å; Mg has 6 H/S at 1.83–2.89 Å.

The lowest states of the two searches for Ca5Mg3H12S2, in the potential:
group  atoms  Å³/atom  meV/atom
P1        22    12.99       0.0
P1        44    13.02       0.7
P1        22    13.00       0.9
P1        22    13.01       0.9
Cm        22    13.08       1.2
Cm        22    13.16       1.8
P1        44    13.09       4.4
Cm        22    13.15       4.5
Pm        22    13.14       5.2
P1        22    13.05       8.4
Cm        22    13.28       9.5
P1        44    13.03      10.4

The lowest of them:
P1; a 6.043, b 7.084, c 7.356, α 75.0, β 90.0, γ 70.7
Ca 0.435 0.465 0.883
Ca 0.074 0.949 0.506
Ca 0.955 0.495 0.619
Ca 0.071 0.961 0.013
Ca 0.956 0.496 0.132
Mg 0.643 0.876 0.780
Mg 0.459 0.431 0.391
Mg 0.632 0.880 0.280
H 0.683 0.581 0.354
H 0.289 0.594 0.129
H 0.030 0.717 0.817
H 0.321 0.906 0.772
H 0.160 0.300 0.921
H 0.715 0.832 0.542
H 0.724 0.581 0.854
H 0.292 0.589 0.573
H 0.984 0.739 0.316
H 0.306 0.953 0.261
H 0.191 0.312 0.422
H 0.717 0.835 0.039
S 0.738 0.198 0.694
S 0.731 0.204 0.204
Ca has 5 to 7 H/S at 2.15–2.85 Å; Mg has 5 or 6 H/S at 1.86–2.61 Å.
